# Ordering by a cluster expansion and Monte Carlo: BaCaPb4Br2O5

DFT here is VASP in r²SCAN+rVV10.

## The cells

The lattice of BaCaPb4Br2O5 (F1), in its primitive cell (Å, degrees and fractional coordinates), with the shared sites' fillings Ba 0.2, Pb 0.8
Pnma; a 13.373, b 15.296, c 5.965, α 90.0, β 90.0, γ 90.0
Br 0.103 0.108 0.225
O 0.347 0.146 0.561
O 0.021 0.250 0.801
O 0.134 0.844 0.568
Br 0.397 0.892 0.725
O 0.366 0.156 0.068
O 0.153 0.854 0.061
Ba/Pb 0.479 0.117 0.799
Ca 0.430 0.250 0.345
Ba/Pb 0.021 0.883 0.299
Ba/Pb 0.315 0.050 0.295
Ba/Pb 0.185 0.950 0.795
Ba/Pb 0.259 0.250 0.828
O 0.479 0.750 0.301
O 0.134 0.656 0.568
Br 0.397 0.608 0.725
O 0.347 0.354 0.561
Br 0.103 0.392 0.225
O 0.153 0.646 0.061
O 0.366 0.344 0.068
Ba/Pb 0.185 0.550 0.795
Ba/Pb 0.241 0.750 0.328
Ba/Pb 0.315 0.450 0.295
Ba/Pb 0.021 0.617 0.299
Ba/Pb 0.479 0.383 0.799
Ca 0.070 0.750 0.845
Br 0.603 0.108 0.275
O 0.866 0.156 0.432
O 0.521 0.250 0.699
O 0.653 0.854 0.439
Br 0.897 0.892 0.775
O 0.847 0.146 0.939
O 0.634 0.844 0.932
Ba/Pb 0.979 0.117 0.701
Ca 0.930 0.250 0.155
Ba/Pb 0.521 0.883 0.201
Ba/Pb 0.815 0.050 0.205
Ba/Pb 0.685 0.950 0.705
Ba/Pb 0.759 0.250 0.672
O 0.979 0.750 0.199
O 0.653 0.646 0.439
Br 0.897 0.608 0.775
O 0.866 0.344 0.432
Br 0.603 0.392 0.275
O 0.634 0.656 0.932
O 0.847 0.354 0.939
Ba/Pb 0.685 0.550 0.705
Ba/Pb 0.741 0.750 0.172
Ba/Pb 0.815 0.450 0.205
Ba/Pb 0.521 0.617 0.201
Ba/Pb 0.979 0.383 0.701
Ca 0.570 0.750 0.655

The last line of VASP's OSZICAR on the fine mesh, in eV for the primitive cell
F1-1, 52 atoms: 1 F= -.13608741E+04 E0= -.13608741E+04  d E =-.263860E-96
O2, 52 atoms: 1 F= -.13593674E+04 E0= -.13593674E+04  d E =-.167706E-21
O3, 52 atoms: 1 F= -.13593049E+04 E0= -.13593049E+04  d E =-.192169E-27
O4, 52 atoms: 1 F= -.13581996E+04 E0= -.13581996E+04  d E =-.123821E-37
O5, 52 atoms: 1 F= -.13581691E+04 E0= -.13581691E+04  d E =-.202176E-45
O6, 52 atoms: 1 F= -.13580594E+04 E0= -.13580594E+04  d E =-.433387E-25
O7, 52 atoms: 1 F= -.13580584E+04 E0= -.13580584E+04  d E =-.451768E-46
O8, 52 atoms: 1 F= -.13578590E+04 E0= -.13578590E+04  d E =-.530789E-64
O9, 52 atoms: 1 F= -.13577528E+04 E0= -.13577528E+04  d E =-.171263-133
O10, 52 atoms: 1 F= -.13575036E+04 E0= -.13575036E+04  d E =-.157320E-30
O11, 52 atoms: 1 F= -.13574563E+04 E0= -.13574563E+04  d E =-.413521E-21
O12, 52 atoms: 1 F= -.13571277E+04 E0= -.13571277E+04  d E =-.926384E-37
O13, 52 atoms: 1 F= -.13568944E+04 E0= -.13568944E+04  d E =-.182826E-42
F1-SQS, 52 atoms: 1 F= -.13557207E+04 E0= -.13557207E+04  d E =-.107639E-19

Orderings in DFT, in meV per atom from the lowest. Those without an earlier name are named O with their rank
| Ordering | Atoms | Space group | Volume (Å³/atom) | Gap in r²SCAN+rVV10 (eV) | DFT | Predicted with it left out |
| --- | --- | --- | --- | --- | --- | --- |
| F1-1 | 52 | Pnma | 23.04 | 2.905 | 0.00 | 1.71 |
| O2 | 52 | P1 | 23.21 | 2.510 | 28.98 | 31.07 |
| O3 | 52 | P1 | 23.22 | 2.452 | 30.18 | 30.88 |
| O4 | 52 | P1 | 23.42 | 2.622 | 51.43 | 52.07 |
| O5 | 52 | P1 | 23.44 | 2.719 | 52.02 | 51.96 |
| O6 | 52 | P1 | 23.53 | 2.575 | 54.13 | 53.72 |
| O7 | 52 | P1 | 23.47 | 2.709 | 54.15 | 52.34 |
| O8 | 52 | P1 | 23.64 | 2.728 | 57.98 | 57.01 |
| O9 | 52 | P1 | 23.47 | 2.308 | 60.03 | 57.15 |
| O10 | 52 | Pm | 23.71 | 2.410 | 64.82 | 63.43 |
| O11 | 52 | P1 | 23.46 | 2.363 | 65.73 | 62.59 |
| O12 | 52 | P1 | 23.32 | 2.444 | 72.05 | 74.52 |
| O13 | 52 | P1 | 23.63 | 2.505 | 76.53 | 80.54 |
| F1-SQS | 52 | P1 | 24.12 | 2.498 | 99.10 | 99.77 |

## The lowest new orderings as DFT relaxed them

## Every temperature

Canonical Monte Carlo (mchammer), cooling 16 boxes of 4×4×6 cells with 1920 shared sites, for about 161 kept sweeps at each temperature. Energies are from the lowest ordering in DFT, and ± is the standard error over the boxes. Vibrations are left out. The random limit has 81.84 meV per atom (± 2.38 over refits, in its height over the lowest ordering's fitted energy), and an entropy of 0.1925 k per atom, from which the rest is integrated. Its error grows on cooling, and can take it below zero
| T (K) | Energy (meV/atom) | Heat capacity (k per shared site) | Entropy (k/atom) | Free energy (meV/atom) |
| --- | --- | --- | --- | --- |
| 40000 | 78.22 ± 0.04 | 0.003 ± 0.000 | 0.1919 | −583.37 |
| 16000 | 70.34 ± 0.06 | 0.024 ± 0.001 | 0.1879 | −188.78 |
| 9000 | 58.59 ± 0.09 | 0.097 ± 0.005 | 0.1761 | −77.98 |
| 6000 | 44.48 ± 0.08 | 0.205 ± 0.008 | 0.1534 | −34.81 |
| 4000 | 26.12 ± 0.06 | 0.348 ± 0.010 | 0.1090 | −11.44 |
| 3902 | 24.86 ± 0.04 | 0.330 ± 0.009 | 0.1053 | −10.53 |
| 3746 | 23.07 ± 0.05 | 0.368 ± 0.009 | 0.0998 | −9.16 |
| 3590 | 21.18 ± 0.03 | 0.368 ± 0.012 | 0.0938 | −7.85 |
| 3434 | 19.26 ± 0.04 | 0.369 ± 0.008 | 0.0875 | −6.63 |
| 3278 | 17.38 ± 0.05 | 0.348 ± 0.007 | 0.0810 | −5.50 |
| 3122 | 15.44 ± 0.03 | 0.358 ± 0.009 | 0.0740 | −4.46 |
| 3000 | 14.00 ± 0.04 | 0.360 ± 0.005 | 0.0685 | −3.71 |
| 2810 | 11.73 ± 0.03 | 0.333 ± 0.012 | 0.0594 | −2.66 |
| 2654 | 10.03 ± 0.03 | 0.316 ± 0.010 | 0.0522 | −1.91 |
| 2498 | 8.35 ± 0.04 | 0.301 ± 0.012 | 0.0446 | −1.25 |
| 2400 | 7.35 ± 0.06 | 0.273 ± 0.013 | 0.0399 | −0.90 |
| 2000 | 3.94 ± 0.06 | 0.173 ± 0.013 | 0.0217 | 0.19 |
| 1700 | 2.24 ± 0.08 | 0.117 ± 0.027 | 0.0110 | 0.63 |
| 1450 | 1.67 ± 0.05 | 0.039 ± 0.011 | 0.0068 | 0.82 |
| 1200 | 1.18 ± 0.04 | 0.021 ± 0.006 | 0.0024 | 0.93 |
| 1050 | 1.06 ± 0.04 | 0.002 ± 0.001 | 0.0012 | 0.95 |
| 900 | 1.00 ± 0.04 | 0.003 ± 0.002 | 0.0005 | 0.96 |
| 780 | 0.96 ± 0.03 | 0.004 ± 0.004 | −0.0001 | 0.97 |
| 680 | 0.92 ± 0.02 | 0.000 ± 0.000 | −0.0008 | 0.96 |
| 600 | 0.92 ± 0.02 | 0.000 ± 0.000 | −0.0008 | 0.96 |
| 520 | 0.90 ± 0.00 | 0.004 ± 0.004 | −0.0011 | 0.95 |
| 450 | 0.90 ± 0.00 | 0.000 ± 0.000 | −0.0012 | 0.94 |
| 390 | 0.90 ± 0.00 | 0.000 ± 0.000 | −0.0012 | 0.94 |
| 340 | 0.90 ± 0.00 | 0.000 ± 0.000 | −0.0012 | 0.93 |
| 300 | 0.90 ± 0.00 | 0.000 ± 0.000 | −0.0012 | 0.93 |
| 260 | 0.90 ± 0.00 | 0.000 ± 0.000 | −0.0012 | 0.92 |
| 225 | 0.90 ± 0.00 | 0.000 ± 0.000 | −0.0012 | 0.92 |
| 195 | 0.90 ± 0.00 | 0.000 ± 0.000 | −0.0012 | 0.92 |
| 170 | 0.90 ± 0.00 | 0.000 ± 0.000 | −0.0012 | 0.91 |
| 145 | 0.90 ± 0.00 | 0.000 ± 0.000 | −0.0012 | 0.91 |
| 125 | 0.90 ± 0.00 | 0.000 ± 0.000 | −0.0012 | 0.91 |
| 105 | 0.90 ± 0.00 | 0.000 ± 0.000 | −0.0012 | 0.91 |
| 90 | 0.90 ± 0.00 | 0.000 ± 0.000 | −0.0012 | 0.91 |
| 75 | 0.90 ± 0.00 | 0.000 ± 0.000 | −0.0012 | 0.90 |
| 62 | 0.90 ± 0.00 | 0.000 ± 0.000 | −0.0012 | 0.90 |
| 50 | 0.90 ± 0.00 | 0.000 ± 0.000 | −0.0012 | 0.90 |
| 40 | 0.90 ± 0.00 | 0.000 ± 0.000 | −0.0012 | 0.90 |

Order of Ba/Pb in those boxes. α is the Warren–Cowley parameter of a shell, with its number of neighbours: negative where unlike neighbours are commoner than by chance. The strongest wave's share of the occupations' variance, and the correlation beyond a quarter of the box along each axis (a root mean square), are near 0 without long-range order. Both leave out the order that comes from each element's preference for kinds of site, which the next table has, so they are also 0 in a crystal that is fully ordered in that way
| T (K) | α at 3.58 Å (0.8) | α at 3.82 Å (3.2) | α at 4.06 Å (0.4) | α at 4.20 Å (0.8) | α at 4.33 Å (1.2) | Strongest wave | Far along a | Far along b | Far along c |
| --- | --- | --- | --- | --- | --- | --- | --- | --- | --- |
| 40000 | −0.072 | 0.036 | 0.041 | −0.078 | −0.029 | 0.032 | 0.02 | 0.02 | 0.02 |
| 16000 | −0.210 | 0.115 | 0.130 | −0.229 | −0.087 | 0.032 | 0.02 | 0.03 | 0.02 |
| 9000 | −0.456 | 0.236 | 0.271 | −0.477 | −0.198 | 0.030 | 0.02 | 0.03 | 0.02 |
| 6000 | −0.802 | 0.404 | 0.451 | −0.819 | −0.372 | 0.026 | 0.02 | 0.02 | 0.02 |
| 4000 | −1.322 | 0.643 | 0.689 | −1.315 | −0.644 | 0.018 | 0.01 | 0.01 | 0.01 |
| 3902 | −1.360 | 0.661 | 0.704 | −1.354 | −0.665 | 0.017 | 0.01 | 0.01 | 0.01 |
| 3746 | −1.414 | 0.686 | 0.728 | −1.406 | −0.694 | 0.016 | 0.01 | 0.01 | 0.01 |
| 3590 | −1.471 | 0.711 | 0.752 | −1.462 | −0.725 | 0.015 | 0.01 | 0.01 | 0.01 |
| 3434 | −1.531 | 0.739 | 0.776 | −1.521 | −0.758 | 0.013 | 0.01 | 0.01 | 0.01 |
| 3278 | −1.592 | 0.765 | 0.801 | −1.579 | −0.790 | 0.012 | 0.01 | 0.01 | 0.01 |
| 3122 | −1.652 | 0.792 | 0.826 | −1.640 | −0.823 | 0.011 | 0.01 | 0.01 | 0.01 |
| 3000 | −1.697 | 0.812 | 0.843 | −1.685 | −0.847 | 0.010 | 0.01 | 0.01 | 0.01 |
| 2810 | −1.771 | 0.845 | 0.871 | −1.758 | −0.888 | 0.008 | 0.01 | 0.01 | 0.01 |
| 2654 | −1.826 | 0.869 | 0.893 | −1.813 | −0.918 | 0.007 | 0.01 | 0.01 | 0.01 |
| 2498 | −1.880 | 0.893 | 0.913 | −1.869 | −0.948 | 0.006 | 0.00 | 0.00 | 0.00 |
| 2400 | −1.913 | 0.907 | 0.926 | −1.902 | −0.966 | 0.005 | 0.00 | 0.00 | 0.00 |
| 2000 | −2.025 | 0.956 | 0.966 | −2.018 | −1.028 | 0.002 | 0.00 | 0.00 | 0.00 |
| 1700 | −2.081 | 0.980 | 0.986 | −2.077 | −1.059 | 0.001 | 0.00 | 0.00 | 0.00 |
| 1450 | −2.100 | 0.989 | 0.992 | −2.097 | −1.069 | 0.000 | 0.00 | 0.00 | 0.00 |
| 1200 | −2.116 | 0.996 | 0.997 | −2.115 | −1.078 | 0.000 | 0.00 | 0.00 | 0.00 |
| 1050 | −2.120 | 0.998 | 0.998 | −2.119 | −1.080 | 0.000 | 0.00 | 0.00 | 0.00 |
| 900 | −2.122 | 0.998 | 0.999 | −2.121 | −1.081 | 0.000 | 0.00 | 0.00 | 0.00 |
| 780 | −2.123 | 0.999 | 0.999 | −2.123 | −1.082 | 0.000 | 0.00 | 0.00 | 0.00 |
| 680 | −2.124 | 1.000 | 1.000 | −2.124 | −1.083 | 0.000 | 0.00 | 0.00 | 0.00 |
| 600 | −2.124 | 1.000 | 1.000 | −2.124 | −1.083 | 0.000 | 0.00 | 0.00 | 0.00 |
| 520 | −2.125 | 1.000 | 1.000 | −2.125 | −1.083 | 0.000 | 0.00 | 0.00 | 0.00 |
| 450 | −2.125 | 1.000 | 1.000 | −2.125 | −1.083 | 0.000 | 0.00 | 0.00 | 0.00 |
| 390 | −2.125 | 1.000 | 1.000 | −2.125 | −1.083 | 0.000 | 0.00 | 0.00 | 0.00 |
| 340 | −2.125 | 1.000 | 1.000 | −2.125 | −1.083 | 0.000 | 0.00 | 0.00 | 0.00 |
| 300 | −2.125 | 1.000 | 1.000 | −2.125 | −1.083 | 0.000 | 0.00 | 0.00 | 0.00 |
| 260 | −2.125 | 1.000 | 1.000 | −2.125 | −1.083 | 0.000 | 0.00 | 0.00 | 0.00 |
| 225 | −2.125 | 1.000 | 1.000 | −2.125 | −1.083 | 0.000 | 0.00 | 0.00 | 0.00 |
| 195 | −2.125 | 1.000 | 1.000 | −2.125 | −1.083 | 0.000 | 0.00 | 0.00 | 0.00 |
| 170 | −2.125 | 1.000 | 1.000 | −2.125 | −1.083 | 0.000 | 0.00 | 0.00 | 0.00 |
| 145 | −2.125 | 1.000 | 1.000 | −2.125 | −1.083 | 0.000 | 0.00 | 0.00 | 0.00 |
| 125 | −2.125 | 1.000 | 1.000 | −2.125 | −1.083 | 0.000 | 0.00 | 0.00 | 0.00 |
| 105 | −2.125 | 1.000 | 1.000 | −2.125 | −1.083 | 0.000 | 0.00 | 0.00 | 0.00 |
| 90 | −2.125 | 1.000 | 1.000 | −2.125 | −1.083 | 0.000 | 0.00 | 0.00 | 0.00 |
| 75 | −2.125 | 1.000 | 1.000 | −2.125 | −1.083 | 0.000 | 0.00 | 0.00 | 0.00 |
| 62 | −2.125 | 1.000 | 1.000 | −2.125 | −1.083 | 0.000 | 0.00 | 0.00 | 0.00 |
| 50 | −2.125 | 1.000 | 1.000 | −2.125 | −1.083 | 0.000 | 0.00 | 0.00 | 0.00 |
| 40 | −2.125 | 1.000 | 1.000 | −2.125 | −1.083 | 0.000 | 0.00 | 0.00 | 0.00 |

The three sizes side by side, as 2×2×4 / 2×2×6 / 4×4×6 cells, with about 2667 / 1946 / 161 kept sweeps at each temperature. A larger box whose energy stays above a smaller one's may have fallen out of equilibrium, and its entropy is then too high
| T (K) | Energy (meV/atom) | Heat capacity (k per shared site) | Strongest wave of Ba/Pb |
| --- | --- | --- | --- |
| 40000 | 78.24 / 78.16 / 78.22 | 0.00 / 0.00 / 0.00 | 0.15 / 0.11 / 0.03 |
| 16000 | 70.35 / 70.30 / 70.34 | 0.03 / 0.03 / 0.02 | 0.15 / 0.11 / 0.03 |
| 9000 | 58.43 / 58.44 / 58.59 | 0.10 / 0.09 / 0.10 | 0.14 / 0.10 / 0.03 |
| 6000 | 44.18 / 44.30 / 44.48 | 0.21 / 0.21 / 0.21 | 0.12 / 0.09 / 0.03 |
| 4000 | 25.92 / 25.82 / 26.12 | 0.35 / 0.34 / 0.35 | 0.08 / 0.06 / 0.02 |
| 3902 | 24.71 / 24.76 / 24.86 | 0.36 / 0.35 / 0.33 | 0.08 / 0.06 / 0.02 |
| 3746 | 22.75 / 22.90 / 23.07 | 0.36 / 0.37 / 0.37 | 0.07 / 0.05 / 0.02 |
| 3590 | 20.82 / 21.02 / 21.18 | 0.36 / 0.37 / 0.37 | 0.07 / 0.05 / 0.01 |
| 3434 | 19.01 / 19.13 / 19.26 | 0.37 / 0.37 / 0.37 | 0.06 / 0.04 / 0.01 |
| 3278 | 17.13 / 17.17 / 17.38 | 0.37 / 0.37 / 0.35 | 0.05 / 0.04 / 0.01 |
| 3122 | 15.03 / 15.28 / 15.44 | 0.36 / 0.37 / 0.36 | 0.05 / 0.04 / 0.01 |
| 3000 | 13.81 / 13.73 / 14.00 | 0.36 / 0.36 / 0.36 | 0.04 / 0.03 / 0.01 |
| 2810 | 11.31 / 11.59 / 11.73 | 0.34 / 0.34 / 0.33 | 0.03 / 0.03 / 0.01 |
| 2654 | 9.74 / 9.83 / 10.03 | 0.35 / 0.33 / 0.32 | 0.03 / 0.02 / 0.01 |
| 2498 | 7.94 / 8.06 / 8.35 | 0.30 / 0.31 / 0.30 | 0.02 / 0.02 / 0.01 |
| 2400 | 6.92 / 7.12 / 7.35 | 0.29 / 0.30 / 0.27 | 0.02 / 0.01 / 0.00 |
| 2000 | 3.51 / 3.75 / 3.94 | 0.22 / 0.20 / 0.17 | 0.01 / 0.01 / 0.00 |
| 1700 | 1.76 / 2.01 / 2.24 | 0.13 / 0.13 / 0.12 | 0.00 / 0.00 / 0.00 |
| 1450 | 1.19 / 1.20 / 1.67 | 0.06 / 0.06 / 0.04 | 0.00 / 0.00 / 0.00 |
| 1200 | 0.92 / 0.94 / 1.18 | 0.01 / 0.01 / 0.02 | 0.00 / 0.00 / 0.00 |
| 1050 | 0.90 / 0.90 / 1.06 | 0.00 / 0.00 / 0.00 | 0.00 / 0.00 / 0.00 |
| 900 | 0.91 / 0.90 / 1.00 | 0.01 / 0.00 / 0.00 | 0.00 / 0.00 / 0.00 |
| 780 | 0.90 / 0.90 / 0.96 | 0.00 / 0.00 / 0.00 | 0.00 / 0.00 / 0.00 |
| 680 | 0.90 / 0.90 / 0.92 | 0.00 / 0.00 / 0.00 | 0.00 / 0.00 / 0.00 |
| 600 | 0.90 / 0.90 / 0.92 | 0.00 / 0.00 / 0.00 | 0.00 / 0.00 / 0.00 |
| 520 | 0.90 / 0.90 / 0.90 | 0.00 / 0.00 / 0.00 | 0.00 / 0.00 / 0.00 |
| 450 | 0.90 / 0.90 / 0.90 | 0.00 / 0.00 / 0.00 | 0.00 / 0.00 / 0.00 |
| 390 | 0.90 / 0.90 / 0.90 | 0.00 / 0.00 / 0.00 | 0.00 / 0.00 / 0.00 |
| 340 | 0.90 / 0.90 / 0.90 | 0.00 / 0.00 / 0.00 | 0.00 / 0.00 / 0.00 |
| 300 | 0.90 / 0.90 / 0.90 | 0.00 / 0.00 / 0.00 | 0.00 / 0.00 / 0.00 |
| 260 | 0.90 / 0.90 / 0.90 | 0.00 / 0.00 / 0.00 | 0.00 / 0.00 / 0.00 |
| 225 | 0.90 / 0.90 / 0.90 | 0.00 / 0.00 / 0.00 | 0.00 / 0.00 / 0.00 |
| 195 | 0.90 / 0.90 / 0.90 | 0.00 / 0.00 / 0.00 | 0.00 / 0.00 / 0.00 |
| 170 | 0.90 / 0.90 / 0.90 | 0.00 / 0.00 / 0.00 | 0.00 / 0.00 / 0.00 |
| 145 | 0.90 / 0.90 / 0.90 | 0.00 / 0.00 / 0.00 | 0.00 / 0.00 / 0.00 |
| 125 | 0.90 / 0.90 / 0.90 | 0.00 / 0.00 / 0.00 | 0.00 / 0.00 / 0.00 |
| 105 | 0.90 / 0.90 / 0.90 | 0.00 / 0.00 / 0.00 | 0.00 / 0.00 / 0.00 |
| 90 | 0.90 / 0.90 / 0.90 | 0.00 / 0.00 / 0.00 | 0.00 / 0.00 / 0.00 |
| 75 | 0.90 / 0.90 / 0.90 | 0.00 / 0.00 / 0.00 | 0.00 / 0.00 / 0.00 |
| 62 | 0.90 / 0.90 / 0.90 | 0.00 / 0.00 / 0.00 | 0.00 / 0.00 / 0.00 |
| 50 | 0.90 / 0.90 / 0.90 | 0.00 / 0.00 / 0.00 | 0.00 / 0.00 / 0.00 |
| 40 | 0.90 / 0.90 / 0.90 | 0.00 / 0.00 / 0.00 | 0.00 / 0.00 / 0.00 |
